# Optical properties: MnSn4HN3, polymorph S429

The nominal charges in MnSn4HN3 are Mn +2, Sn +2, H -1 and N -3.

Optical properties of MnSn4HN3 in polymorph S429
Structure: S429 (Cmc21), 18 atoms
Spins: parallel, as relaxed; U − J: Mn 2.4 eV, as calculated in VASP for this composition, chosen within the range tried to match HSE06's moment
No gap as relaxed, with no U and the relaxation's own spin order: S429 (Cmc21)
Method: independent electrons in r²SCAN+rVV10+U, with an assumed damping of 0.1 eV
Left out: excitons, local fields (not in the ±; a field response has them), transitions that need a phonon, spin–orbit coupling in the spectrum, bands over 24 eV up, transitions within an open shell, off-diagonal parts between bands


VASP, squared plasma energy along x, y, z (eV²; no gap; filling smeared by 0.2 eV)
10×4×3: 24.427, 0.540, 19.876
10×4×4: 12.331, 0.893, 12.695
11×4×4: 29.999, 1.244, 16.984
mean: 22.252, 0.892, 16.518
used in its place: principal plasma energies from a separate interpolation of the bands in BoltzTraP2 (their errors aren't in the ± below), along their own axes: 0.969 eV along (0.00, 1.00, 0.00), 5.065 eV along (1.00, 0.00, 0.00) and 5.075 eV along (0.00, 0.00, 1.00)

Colour of reflected daylight (CIELAB)
L* 74, a* 2, b* 9

Values (of the mean spectrum of three close k-meshes; ± is their scatter, and at least the last digit; the count along a₂ wasn't varied)
Plasma energy of the free electrons, as a root mean square (eV): 4.18
Least principal plasma energy (eV): 0.97
Greatest principal plasma energy (eV): 5.08
Plasma edge along x, where ε₁ first rises through zero (eV): 2.68 ± 0.06
Plasma edge along y, where ε₁ first rises through zero (eV): 0.16 ± 0.01
Plasma edge along z, where ε₁ first rises through zero (eV): 3.51 ± 7.72
Reflectance at 193 nm (%): 33.5 ± 0.1
Reflectance at 450 nm (%): 38.3 ± 0.6
Reflectance at 589 nm (%): 49.4 ± 1.5
Reflectance at 1550 nm (%): 68.5 ± 0.6





Wall time and hardware
r²SCAN+rVV10+U, self-consistent (for the spectrum), in VASP at 600 eV, 18 atoms of S429 (Cmc21), 42 k-points, 108 bands: 1322 s on 16 CPU cores (AMD EPYC)
r²SCAN+rVV10+U, dielectric function at the held density (for the spectrum), in VASP at 600 eV, 18 atoms of S429 (Cmc21), 42 k-points, 208 bands: 1535 s on 16 CPU cores (AMD EPYC)
r²SCAN+rVV10+U, dielectric function at the held density (for the spectrum), in VASP at 600 eV, 18 atoms of S429 (Cmc21), 63 k-points, 208 bands: 2392 s on 16 CPU cores (AMD EPYC)
r²SCAN+rVV10+U, dielectric function at the held density (for the spectrum), in VASP at 600 eV, 18 atoms of S429 (Cmc21), 69 k-points, 208 bands: 2899 s on 16 CPU cores (AMD EPYC)

Further known sources of error: the limited number of empty bands.
